# Thermal expansion and heat capacity: LaYb2Ge3F19, polymorph S25

The nominal charges in LaYb2Ge3F19 are La +3, Yb +2, Ge +4 and F -1.

Thermal expansion and heat capacity of polymorph S25, from harmonic phonons in the learned potential
| At 300 K | Value | Error bar | The bar covers |
| --- | --- | --- | --- |
| Volume expansion, first order (10⁻⁶/K) | 44.1 | ±9.4 | supercell, mesh and strain; the two theories |
| Volume expansion, quasi-harmonic over volume (10⁻⁶/K) | 53.5 | ±9.7 | the two theories; the fit's range |
| Grüneisen parameter, αBV/Cv | 0.73 | ±0.16 | supercell, mesh and strain; the two theories |
| Cp (J/(K mol of atoms)) | 20.76 | ±0.08 | supercell, mesh and strain; the expansion's bar |
| Vibrational entropy (J/(K mol of atoms)) | 24.22 | ±0.01 | supercell, mesh and strain |
| Static bulk modulus (GPa) | 40.8 | ±0.1 | supercell, mesh and strain |
| Bulk modulus, quasi-harmonic over volume (GPa) | 35.4 | ±0.9 | the fit's range |
| Cp (J/(g K)) | 0.488 | ±0.002 | supercell, mesh and strain; the expansion's bar |
| Debye temperature of the hot limit, from the mean square frequency (K) | 640 | not calculated | nothing |

Linear expansion of S25 at 300 K, to first order (10⁻⁶/K)
| Run | Along a | Along b | Along c | Least principal value | Middle | Greatest |
| --- | --- | --- | --- | --- | --- | --- |
| Main | 27.7 | 18.1 | 4.3 | −3.0 | 17.8 | 29.4 |
| Repeated with other settings | 27.4 | 17.0 | 5.8 | −1.4 | 15.7 | 30.2 |

Against temperature
| T (K) | Volume expansion, first order (10⁻⁶/K) | Volume expansion, quasi-harmonic over volume (10⁻⁶/K) | Cp, first order (J/(g K)) | Bulk modulus, quasi-harmonic over volume (GPa) |
| --- | --- | --- | --- | --- |
| 100 | 26.5 | 29.9 | 0.235 | 38.5 |
| 200 | 39.0 | 45.2 | 0.406 | 37.0 |
| 300 | 44.1 | 53.5 | 0.488 | 35.4 |
| 400 | 46.5 | 59.8 | 0.529 | 33.7 |
| 600 | 48.5 | 71.5 | 0.568 | 30.0 |
| 900 | 49.5 | 95.9 | 0.591 | 23.8 |

Sources of the error bar on the first-order volume expansion of S25, added in quadrature
| Source | Arithmetic | Change (10⁻⁶/K) |
| --- | --- | --- |
| supercell, mesh and strain | 44.56 − 44.11 | 0.45 |
| the two theories | 53.54 − 44.11 | 9.43 |

Limits and warnings
No bar covers anharmonicity beyond the quasi-harmonic level or the functional's error.
The potential has no spins, so magnetic order, its heat capacity and its coupling to the lattice are left out.
No separate long-range electric term is added to the phonons, so the splitting of longitudinal from transverse optical modes is missing at Γ and rough near it.
Values above room temperature assume that the phase survives.

Wall time and hardware
The relaxation and the phonons at rest, under strain and at each volume, with their tests, in the learned potential, for S25 (25 atoms in the cell): 122 s on one H100 and 20 CPU cores, both shared with up to five other calculations.
